# Thermal expansion and heat capacity: Ba5Eu2Se4O16, polymorph S11

The nominal charges in Ba5Eu2Se4O16 are Ba +2, Eu +3, Se +4 and O -2.

Thermal expansion and heat capacity of polymorph S11, from harmonic phonons in the learned potential
| At 300 K | Value | Error bar | The bar covers |
| --- | --- | --- | --- |
| Volume expansion, first order (10⁻⁶/K) | 38.3 | ±1.4 | supercell, mesh and strain; the two theories |
| Volume expansion, quasi-harmonic over volume (10⁻⁶/K) | 38.4 | ±1.3 | the two theories; the fit's range |
| Grüneisen parameter, αBV/Cv | 0.77 | ±0.03 | supercell, mesh and strain; the two theories |
| Cp (J/(K mol of atoms)) | 20.61 | ±0.02 | supercell, mesh and strain; the expansion's bar |
| Vibrational entropy (J/(K mol of atoms)) | 27.54 | ±0.01 | supercell, mesh and strain |
| Static bulk modulus (GPa) | 38.6 | ±0.1 | supercell, mesh and strain |
| Bulk modulus, quasi-harmonic over volume (GPa) | 37.2 | ±0.8 | the fit's range |
| Cp (J/(g K)) | 0.356 | ±0.001 | supercell, mesh and strain; the expansion's bar |
| Debye temperature of the hot limit, from the mean square frequency (K) | 706 | not calculated | nothing |

Linear expansion of S11 at 300 K, to first order (10⁻⁶/K)
| Run | Along a | Along b | Along c | Least principal value | Middle | Greatest |
| --- | --- | --- | --- | --- | --- | --- |
| Main | 15.9 | 12.8 | 9.6 | 6.2 | 15.0 | 17.1 |
| Repeated with other settings | 15.4 | 13.7 | 7.9 | 3.6 | 16.0 | 17.3 |

Against temperature
| T (K) | Volume expansion, first order (10⁻⁶/K) | Volume expansion, quasi-harmonic over volume (10⁻⁶/K) | Cp, first order (J/(g K)) | Bulk modulus, quasi-harmonic over volume (GPa) |
| --- | --- | --- | --- | --- |
| 100 | 26.3 | 26.0 | 0.205 | 38.1 |
| 200 | 35.0 | 35.0 | 0.305 | 37.7 |
| 300 | 38.3 | 38.4 | 0.356 | 37.2 |
| 400 | 39.8 | 40.3 | 0.385 | 36.8 |
| 600 | 41.1 | 42.1 | 0.415 | 35.9 |
| 900 | 41.8 | none | 0.434 | none |

Sources of the error bar on the first-order volume expansion of S11, added in quadrature
| Source | Arithmetic | Change (10⁻⁶/K) |
| --- | --- | --- |
| supercell, mesh and strain | 36.87 − 38.25 | −1.38 |
| the two theories | 38.44 − 38.25 | 0.19 |

Limits and warnings
No bar covers anharmonicity beyond the quasi-harmonic level or the functional's error.
With the force constants interpolated between the supercell's own wave vectors, S11 has imaginary modes down to 0.13i THz, which are left out of any sum that meets them. At q = (0, 1/8, 0) in the conventional cell's reciprocal axes, interpolation gives 0.13i THz, and a supercell that holds that wave vector gives 0.25 THz. So that mode is an artefact of the interpolation.
The potential has no spins, so magnetic order, its heat capacity and its coupling to the lattice are left out.
In S11 45% of the rms force at 600 K isn't harmonic, so its values at that temperature and above are rough.
No separate long-range electric term is added to the phonons, so the splitting of longitudinal from transverse optical modes is missing at Γ and rough near it.
Values above room temperature assume that the phase survives.

Wall time and hardware
The relaxation and the phonons at rest, under strain and at each volume, with their tests, in the learned potential, for S11 (54 atoms in the cell): 153 s on one H100 and 20 CPU cores, both shared with up to five other calculations.
